# Phonons of Sr5Ge2Cl4 in DFT: Sr5Ge2Cl2

Calculated with VASP (r²SCAN+rVV10) and phonopy.

## The displacements

| Run | Atom | Displacement (Å) | Energy above the undisplaced cell (meV) | Restoring force over displacement (eV/Å²) | Electronic steps |
| --- | --- | --- | --- | --- | --- |
| 1 | Cl 1 | −0.0001 0.0141 0.0141 | 0.37 | 1.892 | 12 |
| 2 | Cl 1 | −0.0001 −0.0141 0.0141 | 0.73 | 3.254 | 11 |
| 3 | Cl 1 | 0.0147 0.0000 0.0136 | 0.51 | 2.385 | 12 |
| 4 | Cl 5 | −0.0001 0.0141 0.0141 | 0.64 | 2.975 | 12 |
| 5 | Cl 5 | −0.0001 −0.0141 0.0141 | 0.54 | 2.976 | 12 |
| 6 | Cl 5 | 0.0147 0.0000 0.0136 | 1.00 | 4.782 | 12 |
| 7 | Ge 17 | −0.0001 0.0141 0.0141 | 0.76 | 3.925 | 11 |
| 8 | Ge 17 | −0.0001 −0.0141 0.0141 | 1.56 | 5.596 | 12 |
| 9 | Ge 17 | 0.0147 0.0000 0.0136 | 1.06 | 4.274 | 13 |
| 10 | Sr 25 | −0.0001 0.0141 0.0141 | 0.69 | 3.646 | 12 |
| 11 | Sr 25 | −0.0001 −0.0141 0.0141 | 0.81 | 4.172 | 12 |
| 12 | Sr 25 | 0.0147 0.0000 0.0136 | 0.61 | 2.973 | 12 |
| 13 | Sr 27 | −0.0001 0.0141 0.0141 | 0.88 | 4.404 | 12 |
| 14 | Sr 27 | −0.0001 −0.0141 0.0141 | 0.88 | 4.407 | 13 |
| 15 | Sr 27 | 0.0147 0.0000 0.0136 | 1.48 | 7.376 | 12 |
| 16 | Sr 33 | −0.0001 0.0141 0.0141 | 0.74 | 3.627 | 12 |
| 17 | Sr 33 | −0.0001 −0.0141 0.0141 | 0.81 | 4.179 | 12 |
| 18 | Sr 33 | 0.0147 0.0000 0.0136 | 0.91 | 4.240 | 12 |
| 19 | Cl 1 | 0.0001 −0.0141 −0.0141 | 0.38 | 1.889 | 11 |
| 20 | Cl 1 | 0.0001 0.0141 −0.0141 | 0.57 | 3.246 | 11 |
| 21 | Cl 1 | −0.0147 0.0000 −0.0136 | 0.43 | 2.309 | 12 |
| 22 | Cl 5 | 0.0001 −0.0141 −0.0141 | 0.55 | 2.974 | 12 |
| 23 | Cl 5 | 0.0001 0.0141 −0.0141 | 0.64 | 2.975 | 11 |
| 24 | Cl 5 | −0.0147 0.0000 −0.0136 | 0.90 | 4.723 | 12 |
| 25 | Ge 17 | 0.0001 −0.0141 −0.0141 | 0.76 | 3.926 | 12 |
| 26 | Ge 17 | 0.0001 0.0141 −0.0141 | 0.69 | 6.036 | 12 |
| 27 | Ge 17 | −0.0147 0.0000 −0.0136 | 0.64 | 4.454 | 12 |
| 28 | Sr 25 | 0.0001 −0.0141 −0.0141 | 0.77 | 3.647 | 12 |
| 29 | Sr 25 | 0.0001 0.0141 −0.0141 | 0.86 | 4.175 | 11 |
| 30 | Sr 25 | −0.0147 0.0000 −0.0136 | 0.57 | 2.933 | 12 |
| 31 | Sr 33 | 0.0001 −0.0141 −0.0141 | 0.71 | 3.628 | 12 |
| 32 | Sr 33 | 0.0001 0.0141 −0.0141 | 0.85 | 4.182 | 12 |
| 33 | Sr 33 | −0.0147 0.0000 −0.0136 | 0.78 | 4.208 | 12 |
| 34 | Sr 27 | 0.0001 −0.0141 −0.0141 | 0.88 | 4.406 | 12 |
| 35 | Sr 27 | 0.0001 0.0141 −0.0141 | 0.88 | 4.408 | 12 |
| 36 | Sr 27 | −0.0147 0.0000 −0.0136 | 1.48 | 7.379 | 12 |

## The run that the report quotes

```
DAV:   6    -0.674594128951E+03   -0.13188E-03   -0.60253E-03  6488   0.581E-01    0.216E-01
DAV:   7    -0.674594246959E+03   -0.11801E-03   -0.23363E-03  6344   0.256E-01    0.416E-01
DAV:   8    -0.674594237811E+03    0.91483E-05   -0.31502E-04  5440   0.918E-02    0.139E-01
DAV:   9    -0.674594212769E+03    0.25041E-04   -0.40307E-05  4344   0.734E-02    0.705E-02
DAV:  10    -0.674594200277E+03    0.12493E-04   -0.29759E-05  3760   0.407E-02    0.235E-02
DAV:  11    -0.674594197802E+03    0.24749E-05   -0.15050E-05  3576   0.297E-02    0.116E-02
DAV:  12    -0.674594196532E+03    0.12700E-05   -0.19612E-06  3328   0.176E-02
   1 F= -.67459420E+03 E0= -.67459420E+03  d E =-.942490E-17
```

```
  FREE ENERGIE OF THE ION-ELECTRON SYSTEM (eV)
  ---------------------------------------------------
  free  energy   TOTEN  =      -674.59419653 eV

  energy  without entropy=     -674.59419653  energy(sigma->0) =     -674.59419653
 POSITION                                       TOTAL-FORCE (eV/Angst)
 -----------------------------------------------------------------------------------
      8.80656     -1.14289     17.44338         0.000301      0.001220     -0.003068
      8.83914     -1.14289      9.30048         0.001035      0.004424     -0.002437
     -0.03770      2.92848     11.07134         0.001517      0.002636      0.004283
     -0.03770     -5.21425     11.07134        -0.000832      0.003279      0.001058
      1.62133     -0.00043      4.06911        -0.003056     -0.005192      0.000702
      1.58875     -0.00043     12.21201        -0.003049     -0.002403      0.000616
      8.82285      5.21425     13.37193        -0.000513     -0.002587     -0.004324
      8.82285     -2.92848     13.37193         0.001827     -0.003227     -0.001112
      1.60504     -4.07093      8.14056        -0.054953      0.003524     -0.001653
      1.60504      4.07180      8.14056        -0.002058      0.003600      0.001219
      7.19641      0.00043     12.23125         0.002890      0.004361     -0.000124
      7.16383      0.00043     20.37415         0.002901      0.001605     -0.000038
     -0.05399      1.14289     15.14279         0.000705     -0.001433      0.002955
     -0.02141      1.14289      6.99989        -0.000036     -0.004641      0.002319
      7.18012     -4.07180     16.30270         0.003882     -0.003195      0.000476
      7.18012      4.07093     16.30270        -0.046329     -0.003274     -0.002730
      4.37109     -0.94633     17.23947        -0.000554      0.015818     -0.015495
      4.40367     -0.94633      9.09657        -0.003793      0.011418     -0.018124
      4.39778      3.12503     11.27524        -0.000340      0.016298      0.015971
      4.39778     -5.01770     11.27524        -0.003522      0.016270      0.003422
      4.38149      0.94633     15.34669        -0.003554     -0.019263      0.012986
      4.41407      0.94633      7.20379        -0.000334     -0.015013      0.015587
      4.38738      5.01770     13.16802        -0.003717     -0.014353     -0.028408
      4.38738     -3.12503     13.16802        -0.000568     -0.014433     -0.015084
      2.13298      1.38563      9.52638        -0.005386      0.000846      0.001524
      2.13298     -6.75710      9.52638        -0.003314     -0.004234      0.009021
      4.39416     -4.07136      8.13663         0.145414      0.000104      0.059987
      4.40887      4.07136      8.15018        -0.001452      0.000068     -0.002582
      4.42516      0.00000      4.07873        -0.000201      0.004044      0.000048
      4.39258      0.00000     12.22163        -0.000210     -0.001551     -0.000021
      6.63589     -2.68573     18.98834         0.004832      0.001599     -0.003034
      6.66847     -2.68573     10.84543        -0.006918     -0.009359     -0.018414
      2.14537     -1.38544      6.75530        -0.012690      0.014433     -0.004146
      2.11279     -1.38544     14.89821        -0.005453     -0.002925     -0.000144
      6.67237      1.38544      9.54506         0.005003     -0.000210     -0.000317
      6.63979      1.38544     17.68796        -0.002156      0.016904     -0.004341
      2.11668      2.68573     13.59783        -0.015723     -0.010998     -0.013739
      2.14927      2.68573      5.45493        -0.003816      0.000286      0.002049
      2.12908      5.45681     10.82676        -0.007145      0.001558     -0.002232
      2.12908     -2.68592     10.82676        -0.000346      0.001976      0.004544
      6.65218      6.75710     14.91688         0.005096     -0.005555      0.004069
      6.65218     -1.38563     14.91688         0.003122     -0.000420     -0.003471
      6.65608      2.68592     13.61651         0.010044     -0.000806      0.004529
      6.65608     -5.45681     13.61651         0.003446     -0.001199     -0.002325
 -----------------------------------------------------------------------------------
    total drift:                                0.001984      0.000127     -0.000301
```

## Frequencies at the wave vectors that the supercell holds, in THz

(0.500, 0.500, 0.500): 1.89 1.89 1.95 1.95 1.98 1.98 2.02 2.02 2.07 2.07 2.35 2.35 2.45 2.45 2.48 2.48 3.17 3.17 3.18 3.18 3.19 3.19 3.20 3.20 3.20 3.20 3.29 3.29 3.48 3.48 3.50 3.50 3.52 3.52 3.82 3.82 3.94 3.94 4.03 4.03 4.05 4.05 4.12 4.12 4.14 4.14 4.29 4.29 4.42 4.42 4.73 4.73 4.93 4.93 5.13 5.13 5.46 5.46 5.79 5.79 6.07 6.07 6.11 6.11 8.01 8.01

Further known sources of error: the phonons' missing dipole–dipole term.
